# A comparison of methods: AgB3PbF12 (part 2 of 2)

The nominal charges in AgB3PbF12 are Ag +1, B +3, Pb +2 and F -1.

VASP's OUTCAR for polymorph S9, relaxed in r2SCAN+D3(BJ)
  FREE ENERGIE OF THE ION-ELECTRON SYSTEM (eV)
  ---------------------------------------------------
  free  energy   TOTEN  =      -365.99574354 eV
  energy  without entropy=     -365.99574354  energy(sigma->0) =     -365.99574354
 Edisp (eV)   -1.55690
  in kB      -4.84526    -4.66905    -4.82567    -0.03054    -0.02675    -0.00630
  external pressure =       -4.78 kB  Pullay stress =        0.00 kB
 VOLUME and BASIS-vectors are now :
 -----------------------------------------------------------------------------
  energy-cutoff  :      600.00
  volume of cell :      415.10
      direct lattice vectors                 reciprocal lattice vectors
     6.568734065 -0.006230422  0.001576409     0.152256708  0.021614175  0.000531834
    -0.992808711  6.993668013 -0.001085956     0.000135353  0.143005885  0.001197317
    -0.020828141 -0.075642527  9.036989780    -0.000026543  0.000013414  0.110656367
  length of vectors
     6.568737209  7.063785288  9.037330352     0.153784137  0.143010961  0.110656371

VASP's OUTCAR for polymorph S9, relaxed in r2SCAN+D4
  FREE ENERGIE OF THE ION-ELECTRON SYSTEM (eV)
  ---------------------------------------------------
  free  energy   TOTEN  =      -366.04461128 eV
  energy  without entropy=     -366.04461128  energy(sigma->0) =     -366.04461128
  Edisp (eV):   -1.60578
  in kB      -4.78214    -4.68997    -4.77370     0.03979    -0.01645    -0.01342
  external pressure =       -4.75 kB  Pullay stress =        0.00 kB
 VOLUME and BASIS-vectors are now :
 -----------------------------------------------------------------------------
  energy-cutoff  :      600.00
  volume of cell :      415.41
      direct lattice vectors                 reciprocal lattice vectors
     6.569708152 -0.006109875  0.002364928     0.152233673  0.021605879  0.000510330
    -0.992827252  6.995403577 -0.000202706     0.000132540  0.142969854  0.001176366
    -0.019750655 -0.074363938  9.040058196    -0.000039822 -0.000002446  0.110618650
  length of vectors
     6.569711418  7.065506153  9.040385626     0.153760091  0.142974755  0.110618657

VASP's OUTCAR for polymorph S9, relaxed in r2SCAN+rVV10
  FREE ENERGIE OF THE ION-ELECTRON SYSTEM (eV)
  ---------------------------------------------------
  free  energy   TOTEN  =      -355.88356689 eV
  energy  without entropy=     -355.88356689  energy(sigma->0) =     -355.88356689
  in kB      -4.23637    -4.09740    -4.01332    -0.08537     0.01605    -0.03744
  external pressure =       -4.12 kB  Pullay stress =        0.00 kB
 VOLUME and BASIS-vectors are now :
 -----------------------------------------------------------------------------
  energy-cutoff  :      600.00
  volume of cell :      407.15
      direct lattice vectors                 reciprocal lattice vectors
     6.542246336  0.005671071  0.010220468     0.152832516  0.021794375  0.000825578
    -0.988248454  6.929913746  0.004071535    -0.000127108  0.144283048  0.001304209
    -0.036925801 -0.081198957  8.979340454    -0.000173899 -0.000090230  0.111365223
  length of vectors
     6.542256778  7.000025436  8.979783504     0.154380874  0.144288998  0.111365395

VASP's OUTCAR for polymorph S14, relaxed in r2SCAN+D3(BJ)
  FREE ENERGIE OF THE ION-ELECTRON SYSTEM (eV)
  ---------------------------------------------------
  free  energy   TOTEN  =      -366.00421137 eV
  energy  without entropy=     -366.00421137  energy(sigma->0) =     -366.00421137
 Edisp (eV)   -1.56516
  in kB      -3.51169    -2.96888    -3.04101     0.00000     0.00000     0.04041
  external pressure =       -3.17 kB  Pullay stress =        0.00 kB
 VOLUME and BASIS-vectors are now :
 -----------------------------------------------------------------------------
  energy-cutoff  :      600.00
  volume of cell :      412.81
      direct lattice vectors                 reciprocal lattice vectors
    -6.760340933  0.000000000  0.004316037    -0.147935555  0.000000000 -0.021962477
     1.005276542  0.000000000 -6.771373977    -0.000094293  0.000000000 -0.147694514
     0.000000000 -9.018702797  0.000000000     0.000000000 -0.110880691  0.000000000
  length of vectors
     6.760342311  6.845588833  9.018702797     0.149556942  0.147694544  0.110880691

VASP's OUTCAR for polymorph S14, relaxed in r2SCAN+D4
  FREE ENERGIE OF THE ION-ELECTRON SYSTEM (eV)
  ---------------------------------------------------
  free  energy   TOTEN  =      -366.05648520 eV
  energy  without entropy=     -366.05648520  energy(sigma->0) =     -366.05648520
  Edisp (eV):   -1.61234
  in kB      -3.62580    -3.46779    -3.50289     0.00000     0.00000     0.02046
  external pressure =       -3.53 kB  Pullay stress =        0.00 kB
 VOLUME and BASIS-vectors are now :
 -----------------------------------------------------------------------------
  energy-cutoff  :      600.00
  volume of cell :      413.32
      direct lattice vectors                 reciprocal lattice vectors
    -6.758325411  0.000000000  0.003932344    -0.147978411  0.000000000 -0.021935107
     1.004592866  0.000000000 -6.777174871    -0.000085862  0.000000000 -0.147566837
     0.000000000 -9.024725573  0.000000000     0.000000000 -0.110806693  0.000000000
  length of vectors
     6.758326555  6.851226610  9.024725573     0.149595318  0.147566862  0.110806693

VASP's OUTCAR for polymorph S14, relaxed in r2SCAN+rVV10
  FREE ENERGIE OF THE ION-ELECTRON SYSTEM (eV)
  ---------------------------------------------------
  free  energy   TOTEN  =      -355.89861248 eV
  energy  without entropy=     -355.89861248  energy(sigma->0) =     -355.89861248
  in kB      -4.09365    -4.74344    -4.88229     0.17710     0.00642    -0.00035
  external pressure =       -4.57 kB  Pullay stress =        0.00 kB
 VOLUME and BASIS-vectors are now :
 -----------------------------------------------------------------------------
  energy-cutoff  :      600.00
  volume of cell :      406.68
      direct lattice vectors                 reciprocal lattice vectors
     6.711824540 -0.009042433  0.001243087     0.149020105  0.021769456  0.000039445
    -0.984680619  6.740506939  0.001065552     0.000199899  0.148385986  0.000065931
    -0.001796669 -0.003992462  8.990976386    -0.000020627 -0.000020596  0.111222612
  length of vectors
     6.711830746  6.812050414  8.990977452     0.150601801  0.148386135  0.111222616

VASP's OUTCAR for polymorph S260, relaxed in r2SCAN+D3(BJ)
  FREE ENERGIE OF THE ION-ELECTRON SYSTEM (eV)
  ---------------------------------------------------
  free  energy   TOTEN  =      -365.68168359 eV
  energy  without entropy=     -365.68168359  energy(sigma->0) =     -365.68168359
 Edisp (eV)   -1.47855
  in kB      -5.22233    -5.22233    -5.19831     0.00000     0.00000     0.00000
  external pressure =       -5.21 kB  Pullay stress =        0.00 kB
 VOLUME and BASIS-vectors are now :
 -----------------------------------------------------------------------------
  energy-cutoff  :      600.00
  volume of cell :      438.51
      direct lattice vectors                 reciprocal lattice vectors
     0.000000000  0.000000000  6.137410019     0.000000000  0.000000000  0.162935179
     9.083101281 -0.000000000  0.000000000     0.110094556  0.063563121  0.000000000
    -4.541550640  7.866196454  0.000000000     0.000000000  0.127126243  0.000000000
  length of vectors
     6.137410019  9.083101281  9.083101281     0.162935179  0.127126243  0.127126243

VASP's OUTCAR for polymorph S260, relaxed in r2SCAN+D4
  FREE ENERGIE OF THE ION-ELECTRON SYSTEM (eV)
  ---------------------------------------------------
  free  energy   TOTEN  =      -365.70853540 eV
  energy  without entropy=     -365.70853540  energy(sigma->0) =     -365.70853540
  Edisp (eV):   -1.50114
  in kB      -4.89617    -4.89617    -4.67980     0.00001     0.00000     0.00000
  external pressure =       -4.82 kB  Pullay stress =        0.00 kB
 VOLUME and BASIS-vectors are now :
 -----------------------------------------------------------------------------
  energy-cutoff  :      600.00
  volume of cell :      440.52
      direct lattice vectors                 reciprocal lattice vectors
     0.000000000  0.000000000  6.150912548    -0.000000000 -0.000000000  0.162577502
     9.093818741 -0.000000000  0.000000000     0.109964804  0.063488209 -0.000000000
    -4.546909371  7.875478047  0.000000000     0.000000000  0.126976419 -0.000000000
  length of vectors
     6.150912548  9.093818741  9.093818741     0.162577502  0.126976419  0.126976419

VASP's OUTCAR for polymorph S260, relaxed in r2SCAN+rVV10
  FREE ENERGIE OF THE ION-ELECTRON SYSTEM (eV)
  ---------------------------------------------------
  free  energy   TOTEN  =      -355.47420927 eV
  energy  without entropy=     -355.47420927  energy(sigma->0) =     -355.47420927
  in kB      -3.42370    -3.42370    -3.70120    -0.00000     0.00000    -0.00000
  external pressure =       -3.52 kB  Pullay stress =        0.00 kB
 VOLUME and BASIS-vectors are now :
 -----------------------------------------------------------------------------
  energy-cutoff  :      600.00
  volume of cell :      426.87
      direct lattice vectors                 reciprocal lattice vectors
     0.000000000  0.000000000  6.136211651    -0.000000000 -0.000000000  0.162966999
     8.962540675 -0.000000000  0.000000000     0.111575505  0.064418148 -0.000000000
    -4.481270338  7.761787907  0.000000000     0.000000000  0.128836295 -0.000000000
  length of vectors
     6.136211651  8.962540675  8.962540675     0.162966999  0.128836295  0.128836295

VASP's OUTCAR for polymorph S26, relaxed in r2SCAN+D3(BJ)
  FREE ENERGIE OF THE ION-ELECTRON SYSTEM (eV)
  ---------------------------------------------------
  free  energy   TOTEN  =      -366.04277276 eV
  energy  without entropy=     -366.04277276  energy(sigma->0) =     -366.04277276
 Edisp (eV)   -1.62579
  in kB      -4.85906    -4.84044    -4.80095    -0.06051    -0.03687     0.01580
  external pressure =       -4.83 kB  Pullay stress =        0.00 kB
 VOLUME and BASIS-vectors are now :
 -----------------------------------------------------------------------------
  energy-cutoff  :      600.00
  volume of cell :      397.47
      direct lattice vectors                 reciprocal lattice vectors
     6.829709967 -0.022249331  0.003132828     0.146199687 -0.067322559  0.000210802
     3.082254486  6.693527511  0.003619435     0.000512462  0.149193235 -0.057622083
     1.529372989  3.348421317  8.683225735    -0.000052961 -0.000037899  0.115188517
  length of vectors
     6.829746927  7.369098748  9.431294514     0.160955646  0.159934950  0.115188536

VASP's OUTCAR for polymorph S26, relaxed in r2SCAN+D4
  FREE ENERGIE OF THE ION-ELECTRON SYSTEM (eV)
  ---------------------------------------------------
  free  energy   TOTEN  =      -366.09241982 eV
  energy  without entropy=     -366.09241982  energy(sigma->0) =     -366.09241982
  Edisp (eV):   -1.67414
  in kB      -4.89910    -4.89742    -4.85355    -0.03862    -0.04862     0.02387
  external pressure =       -4.88 kB  Pullay stress =        0.00 kB
 VOLUME and BASIS-vectors are now :
 -----------------------------------------------------------------------------
  energy-cutoff  :      600.00
  volume of cell :      397.76
      direct lattice vectors                 reciprocal lattice vectors
     6.831811220 -0.020824427  0.003511462     0.146168690 -0.067343785  0.000201453
     3.084604183  6.695098830  0.003673826     0.000484305  0.149171470 -0.057602178
     1.531025069  3.349050342  8.685856309    -0.000059297 -0.000035869  0.115153979
  length of vectors
     6.831843860  7.371508991  9.434207745     0.160936360  0.159907388  0.115154000

VASP's OUTCAR for AgBF4, relaxed in r2SCAN+D3(BJ)
  FREE ENERGIE OF THE ION-ELECTRON SYSTEM (eV)
  ---------------------------------------------------
  free  energy   TOTEN  =      -217.63673829 eV
  energy  without entropy=     -217.63673829  energy(sigma->0) =     -217.63673829
 Edisp (eV)   -1.34793
  in kB      -7.02910    -6.58469    -6.63356     0.00000     0.00000     0.00000
  external pressure =       -6.75 kB  Pullay stress =        0.00 kB
 VOLUME and BASIS-vectors are now :
 -----------------------------------------------------------------------------
  energy-cutoff  :      600.00
  volume of cell :      277.61
      direct lattice vectors                 reciprocal lattice vectors
     0.000000000  5.208886258  0.000000000     0.000000000  0.191979619  0.000000000
     0.000000000  0.000000000  6.672570494     0.000000000  0.000000000  0.149867281
     7.987229825  0.000000000  0.000000000     0.125199853  0.000000000  0.000000000
  length of vectors
     5.208886258  6.672570494  7.987229825     0.191979619  0.149867281  0.125199853

VASP's OUTCAR for AgBF4, relaxed in r2SCAN+D4
  FREE ENERGIE OF THE ION-ELECTRON SYSTEM (eV)
  ---------------------------------------------------
  free  energy   TOTEN  =      -217.60752084 eV
  energy  without entropy=     -217.60752084  energy(sigma->0) =     -217.60752084
  Edisp (eV):   -1.31738
  in kB      -6.96054    -6.55573    -6.56616     0.00000     0.00000     0.00000
  external pressure =       -6.69 kB  Pullay stress =        0.00 kB
 VOLUME and BASIS-vectors are now :
 -----------------------------------------------------------------------------
  energy-cutoff  :      600.00
  volume of cell :      277.90
      direct lattice vectors                 reciprocal lattice vectors
     0.000000000  5.211292980  0.000000000     0.000000000  0.191890958  0.000000000
     0.000000000  0.000000000  6.674682199     0.000000000  0.000000000  0.149819867
     7.989463398  0.000000000  0.000000000     0.125164852  0.000000000  0.000000000
  length of vectors
     5.211292980  6.674682199  7.989463398     0.191890958  0.149819867  0.125164852

VASP's OUTCAR for B2PbF8, relaxed in r2SCAN+D3(BJ)
  FREE ENERGIE OF THE ION-ELECTRON SYSTEM (eV)
  ---------------------------------------------------
  free  energy   TOTEN  =      -128.78210700 eV
  energy  without entropy=     -128.78210700  energy(sigma->0) =     -128.78210700
 Edisp (eV)   -0.48681
  in kB      -3.67749    -3.70796    -3.71821    -0.08656     0.07566    -0.03015
  external pressure =       -3.70 kB  Pullay stress =        0.00 kB
 VOLUME and BASIS-vectors are now :
 -----------------------------------------------------------------------------
  energy-cutoff  :      600.00
  volume of cell :      127.77
      direct lattice vectors                 reciprocal lattice vectors
     4.647385217 -0.000662663 -0.008053031     0.215023950 -0.000934908 -0.086955600
     0.022031343  4.904381552  0.001749407    -0.000122754  0.203931113 -0.087621707
     2.276143016  2.408581772  5.602554132     0.000309111 -0.000065022  0.178392391
  length of vectors
     4.647392241  4.904431348  6.509278454     0.231942772  0.221958279  0.178392671

VASP's OUTCAR for B2PbF8, relaxed in r2SCAN+D4
  FREE ENERGIE OF THE ION-ELECTRON SYSTEM (eV)
  ---------------------------------------------------
  free  energy   TOTEN  =      -128.81062313 eV
  energy  without entropy=     -128.81062313  energy(sigma->0) =     -128.81062313
  Edisp (eV):   -0.51516
  in kB      -3.63706    -3.67499    -3.67759    -0.07812     0.07453    -0.02563
  external pressure =       -3.66 kB  Pullay stress =        0.00 kB
 VOLUME and BASIS-vectors are now :
 -----------------------------------------------------------------------------
  energy-cutoff  :      600.00
  volume of cell :      127.82
      direct lattice vectors                 reciprocal lattice vectors
     4.647612506 -0.000632820 -0.007474426     0.215024251 -0.000937892 -0.086964190
     0.022064074  4.905047788  0.001654772    -0.000113116  0.203901673 -0.087599123
     2.276972212  2.408811755  5.603973755     0.000286827 -0.000061460  0.178354681
  length of vectors
     4.647618559  4.905097691  6.510875392     0.231946284  0.221922310  0.178354922

VASP's OUTCAR for BPb3F9, relaxed in r2SCAN+D3(BJ)
  FREE ENERGIE OF THE ION-ELECTRON SYSTEM (eV)
  ---------------------------------------------------
  free  energy   TOTEN  =      -959.41931348 eV
  energy  without entropy=     -959.41931348  energy(sigma->0) =     -959.41931348
 Edisp (eV)   -2.98616
  in kB      -2.74854    -2.65908    -2.61593     0.00000     0.00000     0.12902
  external pressure =       -2.67 kB  Pullay stress =        0.00 kB
 VOLUME and BASIS-vectors are now :
 -----------------------------------------------------------------------------
  energy-cutoff  :      600.00
  volume of cell :      816.99
      direct lattice vectors                 reciprocal lattice vectors
     0.000000000 -7.382346312  0.000000000     0.000000000 -0.135458289  0.000000000
    -9.906023828  0.000000000 -0.021532531    -0.100928627  0.000000000 -0.009224072
     1.020805159  0.000000000-11.169520818     0.000194570  0.000000000 -0.089511573
  length of vectors
     7.382346312  9.906047231 11.216070545     0.135458289  0.101349254  0.089511785

VASP's OUTCAR for BPb3F9, relaxed in r2SCAN+D4
  FREE ENERGIE OF THE ION-ELECTRON SYSTEM (eV)
  ---------------------------------------------------
  free  energy   TOTEN  =      -959.38445147 eV
  energy  without entropy=     -959.38445147  energy(sigma->0) =     -959.38445147
  Edisp (eV):   -2.94963
  in kB      -2.90342    -2.92335    -2.80303     0.00000     0.00000     0.07114
  external pressure =       -2.88 kB  Pullay stress =        0.00 kB
 VOLUME and BASIS-vectors are now :
 -----------------------------------------------------------------------------
  energy-cutoff  :      600.00
  volume of cell :      823.40
      direct lattice vectors                 reciprocal lattice vectors
     0.000000000 -7.415687610  0.000000000     0.000000000 -0.134849262  0.000000000
    -9.912350531  0.000000000 -0.033144807    -0.100853878  0.000000000 -0.009081507
     1.008369294  0.000000000-11.198356488     0.000298507  0.000000000 -0.089271939
  length of vectors
     7.415687610  9.912405946 11.243664735     0.134849262  0.101261930  0.089272438

VASP's OUTCAR for BPb3F9, relaxed in r2SCAN+rVV10
  FREE ENERGIE OF THE ION-ELECTRON SYSTEM (eV)
  ---------------------------------------------------
  free  energy   TOTEN  =      -940.7709573037 eV
  energy  without entropy=     -940.7709573037  energy(sigma->0) =     -940.77095730
  in kB       -2.1479431     -1.9052046     -1.9746490      0.0000000      0.0000000      0.2191060
  external PRESSURE =      -2.0092656 kB  Pullay stress =       0.0000000 kB
 VOLUME and BASIS-vectors are now :
 -----------------------------------------------------------------------------
  energy-cutoff  :      600.00
  volume of cell :      805.50
      direct lattice vectors                 reciprocal lattice vectors
     0.000000000 -7.364687517  0.000000000     0.000000000 -0.135783086  0.000000000
    -9.845117674  0.000000000 -0.029477984    -0.101543844  0.000000000 -0.009800766
     1.071940131  0.000000000-11.106165130     0.000269518  0.000000000 -0.090014067
  length of vectors
     7.364687517  9.845161805 11.157775743     0.135783086  0.102015721  0.090014471

VASP's OUTCAR for BF3 gas, relaxed in r2SCAN+D3(BJ)
  FREE ENERGIE OF THE ION-ELECTRON SYSTEM (eV)
  ---------------------------------------------------
  free  energy   TOTEN  =       -28.39631127 eV
  energy  without entropy=      -28.39631127  energy(sigma->0) =      -28.39631127
 Edisp (eV)   -0.00782
  in kB      -0.04500    -0.05169    -0.05510     0.00256    -0.00313     0.00062
  external pressure =       -0.05 kB  Pullay stress =        0.00 kB
 VOLUME and BASIS-vectors are now :
 -----------------------------------------------------------------------------
  energy-cutoff  :      600.00
  volume of cell :     2217.96
      direct lattice vectors                 reciprocal lattice vectors
    12.957530000  0.000000000 -0.000000000     0.077175202 -0.000000000 -0.000000000
     0.000000000 12.998840000 -0.000000000    -0.000000000  0.076929941 -0.000000000
     0.000000000  0.000000000 13.168240000     0.000000000 -0.000000000  0.075940293
  length of vectors
    12.957530000 12.998840000 13.168240000     0.077175202  0.076929941  0.075940293

VASP's OUTCAR for BF3 gas, relaxed in r2SCAN+D4
  FREE ENERGIE OF THE ION-ELECTRON SYSTEM (eV)
  ---------------------------------------------------
  free  energy   TOTEN  =       -28.39786485 eV
  energy  without entropy=      -28.39786485  energy(sigma->0) =      -28.39786485
  Edisp (eV):   -0.00940
  in kB      -0.04587    -0.05272    -0.05584     0.00222    -0.00362     0.00109
  external pressure =       -0.05 kB  Pullay stress =        0.00 kB
 VOLUME and BASIS-vectors are now :
 -----------------------------------------------------------------------------
  energy-cutoff  :      600.00
  volume of cell :     2217.96
      direct lattice vectors                 reciprocal lattice vectors
    12.957530000  0.000000000  0.000000000     0.077175202 -0.000000000 -0.000000000
     0.000000000 12.998840000  0.000000000    -0.000000000  0.076929941 -0.000000000
     0.000000000  0.000000000 13.168240000    -0.000000000 -0.000000000  0.075940293
  length of vectors
    12.957530000 12.998840000 13.168240000     0.077175202  0.076929941  0.075940293

VASP's OUTCAR for BF3 gas, relaxed in r2SCAN+rVV10
  FREE ENERGIE OF THE ION-ELECTRON SYSTEM (eV)
  ---------------------------------------------------
  free  energy   TOTEN  =       -27.3694823476 eV
  energy  without entropy=      -27.3694823476  energy(sigma->0) =      -27.36948235
  in kB       -0.0486631     -0.0588766     -0.0689054      0.0074561     -0.0066592      0.0000993
  external PRESSURE =      -0.0588150 kB  Pullay stress =       0.0000000 kB
 VOLUME and BASIS-vectors are now :
 -----------------------------------------------------------------------------
  energy-cutoff  :      600.00
  volume of cell :     2217.96
      direct lattice vectors                 reciprocal lattice vectors
    12.957530000  0.000000000  0.000000000     0.077175202 -0.000000000 -0.000000000
     0.000000000 12.998840000 -0.000000000     0.000000000  0.076929941  0.000000000
     0.000000000 -0.000000000 13.168240000     0.000000000  0.000000000  0.075940293
  length of vectors
    12.957530000 12.998840000 13.168240000     0.077175202  0.076929941  0.075940293

VASP's OUTCAR for PbF2, relaxed in r2SCAN+D3(BJ)
  FREE ENERGIE OF THE ION-ELECTRON SYSTEM (eV)
  ---------------------------------------------------
  free  energy   TOTEN  =       -70.15371775 eV
  energy  without entropy=      -70.15371775  energy(sigma->0) =      -70.15371775
 Edisp (eV)   -0.21922
  in kB      -2.45199    -2.45199    -2.45199    -0.00000    -0.00000     0.00000
  external pressure =       -2.45 kB  Pullay stress =        0.00 kB
 VOLUME and BASIS-vectors are now :
 -----------------------------------------------------------------------------
  energy-cutoff  :      600.00
  volume of cell :       51.50
      direct lattice vectors                 reciprocal lattice vectors
    -0.000000000  2.953040301  2.953040301    -0.169317026  0.169317026  0.169317026
     2.953040301 -0.000000000  2.953040301     0.169317026 -0.169317026  0.169317026
     2.953040301  2.953040301  0.000000000     0.169317026  0.169317026 -0.169317026
  length of vectors
     4.176229644  4.176229644  4.176229644     0.293265691  0.293265691  0.293265691

VASP's OUTCAR for PbF2, relaxed in r2SCAN+D4
  FREE ENERGIE OF THE ION-ELECTRON SYSTEM (eV)
  ---------------------------------------------------
  free  energy   TOTEN  =       -70.13390483 eV
  energy  without entropy=      -70.13390483  energy(sigma->0) =      -70.13390483
  Edisp (eV):   -0.19938
  in kB      -0.69319    -0.69319    -0.69319     0.00000    -0.00000    -0.00000
  external pressure =       -0.69 kB  Pullay stress =        0.00 kB
 VOLUME and BASIS-vectors are now :
 -----------------------------------------------------------------------------
  energy-cutoff  :      600.00
  volume of cell :       52.48
      direct lattice vectors                 reciprocal lattice vectors
    -0.000000000  2.971568711  2.971568711    -0.168261295  0.168261295  0.168261295
     2.971568711 -0.000000000  2.971568711     0.168261295 -0.168261295  0.168261295
     2.971568711  2.971568711  0.000000000     0.168261295  0.168261295 -0.168261295
  length of vectors
     4.202432773  4.202432773  4.202432773     0.291437112  0.291437112  0.291437112

VASP's OUTCAR for PbF2, relaxed in r2SCAN+rVV10
  FREE ENERGIE OF THE ION-ELECTRON SYSTEM (eV)
  ---------------------------------------------------
  free  energy   TOTEN  =       -68.9120556503 eV
  energy  without entropy=      -68.9120556503  energy(sigma->0) =      -68.91205565
  in kB       -2.3558240     -2.3558240     -2.3558240     -0.0000000      0.0000000     -0.0000000
  external PRESSURE =      -2.3558240 kB  Pullay stress =       0.0000000 kB
 VOLUME and BASIS-vectors are now :
 -----------------------------------------------------------------------------
  energy-cutoff  :      600.00
  volume of cell :       51.26
      direct lattice vectors                 reciprocal lattice vectors
     0.000000000  2.948346046  2.948346046    -0.169586606  0.169586606  0.169586606
     2.948346046 -0.000000000  2.948346046     0.169586606 -0.169586606  0.169586606
     2.948346046  2.948346046  0.000000000     0.169586606  0.169586606 -0.169586606
  length of vectors
     4.169590964  4.169590964  4.169590964     0.293732618  0.293732618  0.293732618

VASP's OUTCAR for AgF, relaxed in r2SCAN+D3(BJ)
  FREE ENERGIE OF THE ION-ELECTRON SYSTEM (eV)
  ---------------------------------------------------
  free  energy   TOTEN  =       -24.88919608 eV
  energy  without entropy=      -24.88874850  energy(sigma->0) =      -24.88897229
 Edisp (eV)   -0.23339
  in kB      -7.83239    -7.83239    -7.83239     0.00000    -0.00000     0.00000
  external pressure =       -7.83 kB  Pullay stress =        0.00 kB
 VOLUME and BASIS-vectors are now :
 -----------------------------------------------------------------------------
  energy-cutoff  :      600.00
  volume of cell :       29.29
      direct lattice vectors                 reciprocal lattice vectors
     0.000000000  2.446588418  2.446588418    -0.204366209  0.204366209  0.204366209
     2.446588418  0.000000000  2.446588418     0.204366209 -0.204366209  0.204366209
     2.446588418  2.446588418  0.000000000     0.204366209  0.204366209 -0.204366209
  length of vectors
     3.459998523  3.459998523  3.459998523     0.353972657  0.353972657  0.353972657

VASP's OUTCAR for AgF, relaxed in r2SCAN+D4
  FREE ENERGIE OF THE ION-ELECTRON SYSTEM (eV)
  ---------------------------------------------------
  free  energy   TOTEN  =       -24.85224139 eV
  energy  without entropy=      -24.85182517  energy(sigma->0) =      -24.85203328
  Edisp (eV):   -0.19557
  in kB      -7.49151    -7.49151    -7.49151     0.00000    -0.00000     0.00000
  external pressure =       -7.49 kB  Pullay stress =        0.00 kB
 VOLUME and BASIS-vectors are now :
 -----------------------------------------------------------------------------
  energy-cutoff  :      600.00
  volume of cell :       29.40
      direct lattice vectors                 reciprocal lattice vectors
    -0.000000000  2.449781923  2.449781923    -0.204099800  0.204099800  0.204099800
     2.449781923  0.000000000  2.449781923     0.204099800 -0.204099800  0.204099800
     2.449781923  2.449781923  0.000000000     0.204099800  0.204099800 -0.204099800
  length of vectors
     3.464514820  3.464514820  3.464514820     0.353511223  0.353511223  0.353511223

VASP's OUTCAR for AgF, relaxed in r2SCAN+rVV10
  FREE ENERGIE OF THE ION-ELECTRON SYSTEM (eV)
  ---------------------------------------------------
  free  energy   TOTEN  =       -23.8559585072 eV
  energy  without entropy=      -23.8551776064  energy(sigma->0) =      -23.85556806
  in kB       -8.3395896     -8.3395896     -8.3395896      0.0000000     -0.0000000      0.0000000
  external PRESSURE =      -8.3395896 kB  Pullay stress =       0.0000000 kB
 VOLUME and BASIS-vectors are now :
 -----------------------------------------------------------------------------
  energy-cutoff  :      600.00
  volume of cell :       29.18
      direct lattice vectors                 reciprocal lattice vectors
     0.000000000  2.443607061  2.443607061    -0.204615549  0.204615549  0.204615549
     2.443607061  0.000000000  2.443607061     0.204615549 -0.204615549  0.204615549
     2.443607061  2.443607061  0.000000000     0.204615549  0.204615549 -0.204615549
  length of vectors
     3.455782246  3.455782246  3.455782246     0.354404527  0.354404527  0.354404527
